# A search for the first reaction for F1-1: Rb3Li2Tl2Ag2Sb9O27

Its self-consistent runs, the preliminary ones and those for corrections included. Energies and band edges depend on the cutoff and k-points, and different programs and functionals share no zero
| Program | Functional | Cutoff (eV) | Cell | Å³/atom | k-points | Energy (eV) | Pressure (GPa) | Largest force (eV/Å) |
| --- | --- | --- | --- | --- | --- | --- | --- | --- |
| VASP | r2scan+rvv10 (spin) | 500 | Li4Sb4O12 | 10.848 | 10 | −224.69783 |  | 0.0241 |
| VASP | r2scan+rvv10 | 600 | Li4Sb4O12 | 10.734 | 8 | −224.71576 | 0.009 | 0.0071 |
| VASP | r2scan+rvv10 | 600 | Li4Sb4O12 | 10.734 | 24 | −224.71937 | 0.138 | 0.0096 |
| VASP | r2scan+rvv10 (spin) | 500 | Rb2Sb2O6 | 16.749 | 8 | −134.83339 |  | 0.0420 |
| VASP | r2scan+rvv10 | 600 | Rb2Sb2O6 | 16.376 | 5 | −134.85540 | 0.080 | 0.0120 |
| VASP | r2scan+rvv10 | 600 | Rb2Sb2O6 | 16.376 | 35 | −134.85615 | 0.088 | 0.0104 |
| VASP | r2scan+rvv10 (spin) | 500 | Rb4Sb8O22 | 15.872 | 6 | −451.38309 |  | 0.0727 |
| VASP | r2scan+rvv10 | 600 | Rb4Sb8O22 | 15.664 | 4 | −451.41830 | 0.104 | 0.0286 |
| VASP | r2scan+rvv10 | 600 | Rb4Sb8O22 | 15.664 | 17 | −451.42134 | 0.107 | 0.0163 |
| VASP | r2scan+rvv10 (spin) | 500 | Tl4Sb4O16 | 12.644 | 8 | −435.24542 |  | 0.0970 |
| VASP | r2scan+rvv10 | 600 | Tl4Sb4O16 | 12.521 | 8 | −435.26666 | 0.024 | 0.0085 |
| VASP | r2scan+rvv10 | 600 | Tl4Sb4O16 | 12.521 | 25 | −435.28038 | 0.013 | 0.0082 |
| VASP | r2scan+rvv10 (spin) | 500 | Tl2Sb2O6 | 18.069 | 8 | −204.62091 |  | 0.0564 |
| VASP | r2scan+rvv10 | 600 | Tl2Sb2O6 | 17.316 | 5 | −204.64824 | 0.068 | 0.0053 |
| VASP | r2scan+rvv10 | 600 | Tl2Sb2O6 | 17.316 | 35 | −204.64903 | 0.048 | 0.0064 |
| VASP | r2scan+rvv10 | 600 | C1O2 | 650.000 | 1 | −25.19194 | −0.000 | 0.0065 |
| VASP | r2scan+rvv10 | 600 | C1O2 | 650.000 | 1 | −25.19194 | −0.000 | 0.0066 |
| VASP | r2scan+rvv10 (spin) | 500 | C4O8 | 17.268 | 4 | −101.83379 |  | 0.3835 |
| VASP | r2scan+rvv10 | 600 | C4O8 | 13.412 | 4 | −102.13509 | −0.075 | 0.0238 |
| VASP | r2scan+rvv10 | 600 | C4O8 | 13.446 | 4 | −102.13466 | −0.008 | 0.0006 |
| VASP | r2scan+rvv10 | 600 | C4O8 | 13.446 | 15 | −102.13500 | −0.185 | 0.0004 |
| VASP | r2scan+rvv10 (spin) | 500 | C4O8 | 14.733 | 6 | −102.00402 |  | 0.3249 |
| VASP | r2scan+rvv10 | 600 | C4O8 | 13.441 | 4 | −102.13432 | −0.038 | 0.0099 |
| VASP | r2scan+rvv10 | 600 | C4O8 | 13.441 | 15 | −102.13514 | −0.208 | 0.0097 |
| VASP | r2scan+rvv10 (spin) | 500 | C2O4 | 14.759 | 18 | −50.96311 |  | 0.3321 |
| VASP | r2scan+rvv10 | 600 | C2O4 | 13.429 | 15 | −51.01568 | −0.078 | 0.0307 |
| VASP | r2scan+rvv10 | 600 | C2O4 | 13.429 | 60 | −51.01582 | −0.232 | 0.0301 |
| VASP | r2scan+rvv10 (spin) | 500 | Rb4C4O10 | 15.757 | 9 | −192.76368 |  | 0.1319 |
| VASP | r2scan+rvv10 | 600 | Rb4C4O10 | 15.262 | 6 | −192.84761 | 0.029 | 0.0151 |
| VASP | r2scan+rvv10 | 600 | Rb4C4O10 | 15.262 | 28 | −192.84814 | −0.073 | 0.0155 |
| VASP | r2scan+rvv10 (spin) | 500 | Li2Sb6O16 | 11.360 | 10 | −293.29755 |  | 0.0560 |
| VASP | r2scan+rvv10 | 600 | Li2Sb6O16 | 11.253 | 6 | −293.32090 | 0.022 | 0.0091 |
| VASP | r2scan+rvv10 | 600 | Li2Sb6O16 | 11.253 | 30 | −293.32888 | 0.015 | 0.0080 |
| VASP | r2scan+rvv10 (spin) | 500 | Rb4Ag4C4O12 | 15.905 | 6 | −281.40947 |  | 0.1662 |
| VASP | r2scan+rvv10 | 600 | Rb4Ag4C4O12 | 15.180 | 4 | −281.63564 | −0.005 | 0.0012 |
| VASP | r2scan+rvv10 | 600 | Rb4Ag4C4O12 | 15.180 | 17 | −281.63580 | −0.122 | 0.0018 |
